# A swap for S2: Ca2Hf3Se8S24

Its self-consistent runs, the preliminary ones and those for corrections included. Energies and band edges depend on the cutoff and k-points, and different programs and functionals share no zero. A gap that is reported also takes in k-points off these meshes
| Program | Functional | Cutoff (eV) | Cell | Å³/atom | k-points | Energy (eV) | Band edges on its mesh (eV) | Pressure (GPa) | Largest force (eV/Å) |
| --- | --- | --- | --- | --- | --- | --- | --- | --- | --- |
| Our DFT code | r2scan+rvv10 | 500 | Ca2Hf3Se8S24 | 25.094 | 7 | −116395.49609 | 5.4649 6.9111 | 0.072 | 0.0532 |
| Our DFT code | r2scan+rvv10 | 500 | Ca2Hf3Se8S24 | 25.112 | 7 | −116395.49769 | 5.4595 6.8998 | −0.000 | 0.0020 |
| Our DFT code | r2scan+rvv10 | 500 | Ca2Hf3Se8S24 | 25.112 | 26 | −116395.49760 | 5.4596 6.8741 | −0.000 | 0.0023 |
| Our DFT code | r2scan+rvv10 | 500 | Hf6Ca4Se16S48 | 25.112 | 3 | −232789.23141 | 6.0137 6.6905 | −0.078 | 0.0114 |
| Our DFT code | r2scan+rvv10 (spin) | 500 | Hf6Ca4Se16S48 | 25.112 | 3 | −232789.23141 | 6.0137 6.6905 | −0.078 | 0.0114 |
| Our DFT code | r2scan+rvv10 | 500 | Ca4Hf6Se16S48 | 25.112 | 3 | −232789.15766 | 5.4477 6.9196 | 0.055 | 0.0098 |
| Our DFT code | r2scan+rvv10 (spin) | 500 | Ca4Hf6Se16S48 | 25.112 | 3 | −232789.15766 | 5.4477 6.9196 | 0.055 | 0.0097 |
| Our DFT code | r2scan+rvv10 | 500 | Ca4Hf6Se16S48 | 25.112 | 3 | −232788.86458 | 5.8174 6.8100 | 0.265 | 0.0210 |
| Our DFT code | r2scan+rvv10 (spin) | 500 | Ca4Hf6Se16S48 | 25.112 | 3 | −232788.86458 | 5.8174 6.8100 | 0.265 | 0.0210 |
| Our DFT code | r2scan+rvv10 | 500 | Ca2Hf3Se8S24 | 25.112 | 13 | −116395.49737 | 5.4640 6.8983 | 0.000 | 0.0024 |
| Our DFT code | r2scan+rvv10 | 500 | Ca2Hf3Se8S24 | 25.112 | 7 | −116395.49769 | 5.4595 6.8998 |  |  |
| Our DFT code | r2scan+rvv10 | 500 | Ca2Hf3Se8S24 | 25.112 | 5 | −116395.49922 | 5.4623 6.8998 | −0.001 | 0.0048 |
| Our DFT code | r2scan+rvv10 | 500 | Hf6Ca4Se16S48 | 25.112 | 7 | −232789.22990 | 6.0049 6.6904 | −0.078 | 0.0122 |
| Our DFT code | r2scan+rvv10 | 500 | Ca4Hf6Se16S48 | 25.112 | 7 | −232789.15267 | 5.4544 6.8849 | 0.057 | 0.0127 |
| Our DFT code | r2scan+rvv10 | 500 | Ca4Hf6Se16S48 | 25.112 | 3 | −232790.99703 | 5.4641 6.8985 | −0.006 | 0.0223 |
| Our DFT code | r2scan+rvv10 | 500 | Ca4Hf6Se16S48 | 25.112 | 7 | −232790.99326 | 5.4666 6.8975 | −0.005 | 0.0197 |
